# Phonon polaritons: Yb4Pb3Se3N12, polymorph S25

The nominal charges in Yb4Pb3Se3N12 are Yb +3, Pb +4, Se +4 and N -3.

Settings, polymorph S25 of Yb4Pb3Se3N12
Our DFT code, 500 eV, 0 K, no spin–orbit coupling; structure and forces: r²SCAN+rVV10 with a Hubbard U of 4.37 eV on Yb; field response: HSE06
U of 4.37 eV on Yb: the same as in the magnetic calculations, where it is matched to HSE06
collinear spins, 0.0 μB in the cell: opposed moments (2 Yb up, 2 Yb down), reached from a start in another order; the lowest order of the magnetic calculations needs a larger cell
not calculated: line widths, free carriers

Widest hyperbolic ranges of the undamped permittivity (a weak mode's narrow break can end one,
  so the unbroken band may be wider), polymorph S25 of Yb4Pb3Se3N12
modes within their noise of zero: 10i cm⁻¹ (A), 10 cm⁻¹ (A), 11 cm⁻¹ (A), 14 cm⁻¹ (A), 28 cm⁻¹ (A)
cm⁻¹     µm
323–448  22.3–31.0
109–141  70.8–92.1
455–470  21.3–22.0

Surface polaritons: where the undamped ε rises through −1 at the top of its widest band under −1, from the diagonal entries only
x: 445 cm⁻¹ (of its highest band: 464)
y: 391 cm⁻¹ (of its highest band: 435)
z: 502 cm⁻¹ (of its highest band: 532)
a break under 0.5 cm⁻¹ doesn't end a band here, and crossings within 1 cm⁻¹ of a mode count only as the end of the widest
